# A search under pressure: KRbV3AgO9

DFT here is VASP in r²SCAN+rVV10.

P1 at 5 GPa, as DFT relaxed it:
Pm; a 6.049, b 3.369, c 18.180, α 90.0, β 91.5, γ 90.0
K 1a 0.949 0.000 0.450
K 1a 0.471 0.000 0.281
Rb 1a 0.456 0.000 0.932
Rb 1a 0.967 0.000 0.107
V 1b 0.958 0.500 0.946
V 1b 0.102 0.500 0.624
V 1b 0.548 0.500 0.772
V 1b 0.454 0.500 0.460
V 1b 0.468 0.500 0.125
V 1b 0.975 0.500 0.294
Ag 1a 0.624 0.000 0.612
Ag 1a 0.030 0.000 0.780
O 1a 0.991 0.000 0.909
O 1b 0.726 0.500 0.844
O 1b 0.234 0.500 0.512
O 1a 0.030 0.000 0.593
O 1b 0.668 0.500 0.520
O 1b 0.941 0.500 0.698
O 1a 0.590 0.000 0.738
O 1b 0.360 0.500 0.659
O 1b 0.305 0.500 0.813
O 1a 0.472 0.000 0.424
O 1b 0.190 0.500 0.352
O 1b 0.750 0.500 0.003
O 1a 0.468 0.000 0.087
O 1b 0.175 0.500 0.004
O 1b 0.260 0.500 0.182
O 1a 0.978 0.000 0.257
O 1b 0.684 0.500 0.182
O 1b 0.760 0.500 0.348
Rb has 11 O at 2.73–3.27 Å; K has 10 O at 2.59–3.00 Å; V has 4 O at 1.65–1.83 Å; Ag has 6 O at 2.31–2.75 Å.

VASP's OSZICAR for P1 at 5 GPa, and the stress from its OUTCAR, to which the script adds a correction for the finite basis (the Pulay stress):
       N       E                     dE             d eps       ncg     rms          rms(c)
DAV:   1    -0.397385290395E+03   -0.39739E+03   -0.10704E+02 15176   0.171E+02    0.377E+01
DAV:   2    -0.381802213609E+03    0.15583E+02   -0.36597E+02 14760   0.158E+02    0.540E+01
DAV:   3    -0.371419247354E+03    0.10383E+02   -0.25592E+02 14264   0.171E+02    0.382E+01
DAV:   4    -0.363480866251E+03    0.79384E+01   -0.69815E+01 14792   0.767E+01    0.198E+01
DAV:   5    -0.356050449124E+03    0.74304E+01   -0.79742E+00 15008   0.381E+01    0.110E+01
DAV:   6    -0.354229154945E+03    0.18213E+01   -0.42068E+00 14960   0.267E+01    0.713E+00
DAV:   7    -0.353416981755E+03    0.81217E+00   -0.19307E+00 15168   0.169E+01    0.335E+00
DAV:   8    -0.353325780866E+03    0.91201E-01   -0.49014E-01 15736   0.704E+00    0.265E+00
DAV:   9    -0.353272700321E+03    0.53081E-01   -0.10630E-01 15040   0.487E+00    0.240E+00
DAV:  10    -0.353149461248E+03    0.12324E+00   -0.85827E-02 15224   0.448E+00    0.150E+00
DAV:  11    -0.353064606082E+03    0.84855E-01   -0.13401E-01 15312   0.527E+00    0.860E-01
DAV:  12    -0.353047086207E+03    0.17520E-01   -0.61708E-02 14968   0.207E+00    0.786E-01
DAV:  13    -0.353020849458E+03    0.26237E-01   -0.10861E-02 15576   0.140E+00    0.641E-01
DAV:  14    -0.352974746613E+03    0.46103E-01   -0.21933E-02 14712   0.311E+00    0.471E-01
DAV:  15    -0.352974145511E+03    0.60110E-03   -0.33186E-02 14856   0.108E+00    0.403E-01
DAV:  16    -0.352962457304E+03    0.11688E-01   -0.49302E-03 15424   0.124E+00    0.302E-01
DAV:  17    -0.352951349357E+03    0.11108E-01   -0.95775E-03 14688   0.174E+00    0.209E-01
DAV:  18    -0.352948176704E+03    0.31727E-02   -0.13985E-02 14808   0.121E+00    0.118E-01
DAV:  19    -0.352946700383E+03    0.14763E-02   -0.41932E-03 14864   0.101E+00    0.709E-02
DAV:  20    -0.352946932412E+03   -0.23203E-03   -0.51041E-03 14320   0.632E-01    0.923E-02
DAV:  21    -0.352947108685E+03   -0.17627E-03   -0.16679E-03 14456   0.332E-01    0.126E-01
DAV:  22    -0.352947124974E+03   -0.16288E-04   -0.12467E-04 12672   0.878E-02    0.193E-01
DAV:  23    -0.352947109057E+03    0.15916E-04   -0.26680E-05  8704   0.564E-02    0.189E-01
DAV:  24    -0.352947065530E+03    0.43528E-04   -0.35409E-04 13632   0.109E-01    0.116E-01
DAV:  25    -0.352947064537E+03    0.99222E-06   -0.16200E-05  5920   0.516E-02
   1 F= -.35294706E+03 E0= -.35294706E+03  d E =-.479035E-27
  in kB      41.47514    41.80989    41.58677     0.00000     0.00000    -0.09695
  external pressure =       41.62 kB  Pullay stress =        0.00 kB

P2 at 5 GPa, as DFT relaxed it:
Pm; a 6.029, b 3.375, c 18.149, α 90.0, β 91.1, γ 90.0
K 1b 0.043 0.500 0.557
K 1b 0.544 0.500 0.727
Rb 1b 0.550 0.500 0.389
Rb 1b 0.048 0.500 0.902
V 1a 0.949 0.000 0.060
V 1a 0.047 0.000 0.373
V 1a 0.396 0.000 0.207
V 1a 0.539 0.000 0.549
V 1a 0.547 0.000 0.883
V 1a 0.044 0.000 0.714
Ag 1b 0.469 0.500 0.050
Ag 1b 0.874 0.500 0.221
O 1b 0.909 0.500 0.094
O 1a 0.557 0.000 0.132
O 1a 0.324 0.000 0.491
O 1b 0.038 0.500 0.410
O 1a 0.755 0.000 0.494
O 1a 0.834 0.000 0.313
O 1b 0.469 0.500 0.238
O 1a 0.263 0.000 0.319
O 1a 0.137 0.000 0.173
O 1b 0.536 0.500 0.585
O 1a 0.256 0.000 0.658
O 1a 0.773 0.000 0.988
O 1b 0.514 0.500 0.920
O 1a 0.194 0.000 0.020
O 1a 0.331 0.000 0.825
O 1b 0.042 0.500 0.751
O 1a 0.757 0.000 0.827
O 1a 0.825 0.000 0.658
Rb has 11 O at 2.72–3.24 Å; K has 11 O at 2.58–3.10 Å; V has 4 O at 1.64–1.83 Å; Ag has 6 or 8 O at 2.31–2.76 Å.

VASP's OSZICAR for P2 at 5 GPa, and the stress from its OUTCAR, to which the script adds a correction for the finite basis (the Pulay stress):
       N       E                     dE             d eps       ncg     rms          rms(c)
DAV:   1    -0.352907808587E+03   -0.35291E+03   -0.23109E-04 12384   0.101E-01    0.289E-01
DAV:   2    -0.352907808855E+03   -0.26776E-06   -0.16305E-05  7632   0.441E-02    0.275E-01
DAV:   3    -0.352907811481E+03   -0.26264E-05   -0.31296E-05  7080   0.659E-02    0.217E-02
DAV:   4    -0.352907807642E+03    0.38393E-05   -0.53515E-06  5088   0.566E-02    0.150E-02
DAV:   5    -0.352907807585E+03    0.56571E-07   -0.58408E-06  4896   0.244E-02
   1 F= -.35290781E+03 E0= -.35290781E+03  d E =-.453183E-11
  in kB      41.79908    42.28829    41.89981     0.00000     0.00000    -0.00800
  external pressure =       42.00 kB  Pullay stress =        0.00 kB

S2023 at 5 GPa, as DFT relaxed it:
Pm; a 6.104, b 3.332, c 9.349, α 90.0, β 101.2, γ 90.0
K 1a 0.728 0.000 0.350
Rb 1a 0.294 0.000 0.681
V 1b 0.541 0.500 0.040
V 1b 0.228 0.500 0.362
V 1b 0.812 0.500 0.720
Ag 1a 0.060 0.000 0.031
O 1a 0.451 0.000 0.976
O 1b 0.621 0.500 0.821
O 1b 0.812 0.500 0.113
O 1a 0.167 0.000 0.285
O 1b 0.422 0.500 0.186
O 1b 0.468 0.500 0.480
O 1a 0.803 0.000 0.641
O 1b 0.042 0.500 0.471
O 1b 0.051 0.500 0.841
Rb has 11 O at 2.73–3.20 Å; K has 10 O at 2.62–2.90 Å; V has 4 O at 1.64–1.82 Å; Ag has 6 O at 2.34–2.53 Å.

VASP's OSZICAR for S2023 at 5 GPa, and the stress from its OUTCAR, to which the script adds a correction for the finite basis (the Pulay stress):
       N       E                     dE             d eps       ncg     rms          rms(c)
DAV:   1    -0.187277409317E+03   -0.18728E+03   -0.10362E+01  8512   0.865E+01    0.770E+01
DAV:   2    -0.250210857456E+03   -0.62933E+02   -0.42184E+02  8600   0.453E+02    0.643E+01
DAV:   3    -0.206975961661E+03    0.43235E+02   -0.22851E+02  9040   0.224E+02    0.456E+01
DAV:   4    -0.184321732436E+03    0.22654E+02   -0.26651E+01  9128   0.770E+01    0.346E+01
DAV:   5    -0.183359168224E+03    0.96256E+00   -0.59731E+01  8464   0.115E+02    0.308E+01
DAV:   6    -0.179023770143E+03    0.43354E+01   -0.33608E+01  9136   0.101E+02    0.173E+01
DAV:   7    -0.176952346718E+03    0.20714E+01   -0.10475E+01  8760   0.573E+01    0.694E+00
DAV:   8    -0.176539806295E+03    0.41254E+00   -0.11711E+00  8920   0.189E+01    0.391E+00
DAV:   9    -0.176495565483E+03    0.44241E-01   -0.71537E-01  9048   0.139E+01    0.262E+00
DAV:  10    -0.176458898365E+03    0.36667E-01   -0.14230E-01  8992   0.613E+00    0.115E+00
DAV:  11    -0.176463373467E+03   -0.44751E-02   -0.29098E-02  9616   0.317E+00    0.854E-01
DAV:  12    -0.176456391094E+03    0.69824E-02   -0.18747E-02  9000   0.316E+00    0.206E-01
DAV:  13    -0.176456875167E+03   -0.48407E-03   -0.56362E-03  9568   0.854E-01    0.213E-01
DAV:  14    -0.176458021213E+03   -0.11460E-02   -0.35855E-03  8936   0.130E+00    0.348E-01
DAV:  15    -0.176456748510E+03    0.12727E-02   -0.34354E-03  9152   0.149E+00    0.143E-01
DAV:  16    -0.176456712191E+03    0.36320E-04   -0.64671E-04  9624   0.348E-01    0.686E-02
DAV:  17    -0.176456712869E+03   -0.67840E-06   -0.96786E-05  8976   0.144E-01    0.770E-02
DAV:  18    -0.176456716150E+03   -0.32814E-05   -0.29395E-05  6832   0.499E-02
   1 F= -.17645672E+03 E0= -.17645672E+03  d E =-.140245E-26
  in kB      41.40420    41.52437    41.19364     0.00000     0.00000     0.07103
  external pressure =       41.37 kB  Pullay stress =        0.00 kB

KV2AgO6 at 5 GPa, as DFT relaxed it:
Cm; a 16.183, b 3.553, c 8.768, α 90.0, β 107.7, γ 90.0
K 2a 0.515 0.000 0.512
K 2a 0.881 0.500 0.122
V 2a 0.779 0.000 0.360
V 2a 0.612 0.500 0.274
V 2a 0.741 0.500 0.649
V 2a 0.910 0.000 0.731
Ag 2a 0.681 0.000 0.922
Ag 2a 0.525 0.000 0.966
O 2a 0.879 0.500 0.685
O 2a 0.638 0.500 0.545
O 2a 0.776 0.000 0.172
O 2a 0.515 0.500 0.742
O 2a 0.643 0.000 0.319
O 2a 0.509 0.500 0.263
O 2a 0.752 0.500 0.391
O 2a 0.885 0.000 0.460
O 2a 0.771 0.000 0.623
O 2a 0.614 0.500 0.081
O 2a 0.913 0.000 0.923
O 2a 0.743 0.500 0.840
K has 7 or 10 O at 2.58–3.05 Å; V has 5 O at 1.64–2.18 Å, not counting any longer bonds; Ag has 5 or 6 O at 2.26–2.68 Å; Ag–Ag contacts of 2.66 Å.

VASP's OSZICAR for KV2AgO6 at 5 GPa, and the stress from its OUTCAR, to which the script adds a correction for the finite basis (the Pulay stress):
       N       E                     dE             d eps       ncg     rms          rms(c)
DAV:   1    -0.230963334976E+03   -0.23096E+03   -0.55993E+00 13216   0.356E+01    0.654E+00
DAV:   2    -0.231381539786E+03   -0.41820E+00   -0.39520E+00 13688   0.461E+01    0.989E+00
DAV:   3    -0.230187435247E+03    0.11941E+01   -0.13374E+00 13144   0.305E+01    0.136E+00
DAV:   4    -0.230183264772E+03    0.41705E-02   -0.19973E-01 14096   0.443E+00    0.780E-01
DAV:   5    -0.230183133885E+03    0.13089E-03   -0.28357E-02 13648   0.265E+00    0.491E-01
DAV:   6    -0.230181163510E+03    0.19704E-02   -0.65526E-03 13880   0.168E+00    0.239E-01
DAV:   7    -0.230180996154E+03    0.16736E-03   -0.21274E-03 13880   0.462E-01    0.917E-02
DAV:   8    -0.230180968521E+03    0.27634E-04   -0.40309E-04 14384   0.312E-01    0.564E-02
DAV:   9    -0.230180949665E+03    0.18856E-04   -0.92652E-05 12008   0.182E-01    0.299E-02
DAV:  10    -0.230180952930E+03   -0.32646E-05   -0.18609E-05  6800   0.753E-02
   1 F= -.23018095E+03 E0= -.23018095E+03  d E =-.182072E-74
  in kB      40.82676    40.80774    40.81643    -0.00000    -0.00000    -0.01162
  external pressure =       40.82 kB  Pullay stress =        0.00 kB

RbVO3 at 5 GPa, as DFT relaxed it:
Pbcm; a 4.958, b 10.910, c 5.534, α 90.0, β 90.0, γ 90.0
Rb 4d 0.437 0.399 0.250
V 4d 0.956 0.161 0.250
O 4c 0.930 0.750 0.000
O 4d 0.083 0.023 0.250
O 4d 0.375 0.652 0.250
Rb has 8 O at 2.74–2.97 Å; V has 4 O at 1.63–1.78 Å.

VASP's OSZICAR for RbVO3 at 5 GPa, and the stress from its OUTCAR, to which the script adds a correction for the finite basis (the Pulay stress):
       N       E                     dE             d eps       ncg     rms          rms(c)
DAV:   1    -0.348141064569E+03   -0.34814E+03   -0.24294E+02  7696   0.376E+02    0.644E+01
DAV:   2    -0.245536460252E+03    0.10260E+03   -0.17410E+02  7456   0.175E+02    0.283E+01
DAV:   3    -0.247606529998E+03   -0.20701E+01   -0.32161E+01  7296   0.775E+01    0.202E+01
DAV:   4    -0.247538938451E+03    0.67592E-01   -0.51807E+00  7504   0.414E+01    0.145E+01
DAV:   5    -0.253338328599E+03   -0.57994E+01   -0.13725E+01  7448   0.771E+01    0.177E+01
DAV:   6    -0.246994217736E+03    0.63441E+01   -0.79580E+00  7632   0.608E+01    0.406E+00
DAV:   7    -0.247032137083E+03   -0.37919E-01   -0.23942E+00  7496   0.130E+01    0.282E+00
DAV:   8    -0.246980164247E+03    0.51973E-01   -0.18003E-01  7696   0.738E+00    0.170E+00
DAV:   9    -0.246969286395E+03    0.10878E-01   -0.45951E-02  7728   0.225E+00    0.668E-01
DAV:  10    -0.246967538729E+03    0.17477E-02   -0.14509E-02  7776   0.127E+00    0.303E-01
DAV:  11    -0.246968153077E+03   -0.61435E-03   -0.47964E-03  7768   0.106E+00    0.265E-01
DAV:  12    -0.246967377300E+03    0.77578E-03   -0.21055E-03  7696   0.699E-01    0.249E-01
DAV:  13    -0.246967422240E+03   -0.44940E-04   -0.53011E-04  7776   0.160E-01    0.371E-01
DAV:  14    -0.246967417180E+03    0.50595E-05   -0.28085E-04  7216   0.307E-01    0.429E-01
DAV:  15    -0.246967403689E+03    0.13491E-04   -0.15582E-04  6840   0.267E-01    0.374E-01
DAV:  16    -0.246967375415E+03    0.28275E-04   -0.54899E-05  6104   0.118E-01    0.339E-01
DAV:  17    -0.246967374910E+03    0.50471E-06   -0.18109E-05  3744   0.590E-02
   1 F= -.24696737E+03 E0= -.24696737E+03  d E =-.849199E-42
  in kB      43.33293    43.14196    43.26169     0.00000     0.00000     0.00000
  external pressure =       43.25 kB  Pullay stress =        0.00 kB
